# A search for the whole electrode reaction for S81: NaB4SbF16

Its self-consistent runs, the preliminary ones and those for corrections included. Energies and band edges depend on the cutoff and k-points, and different programs and functionals share no zero
| Program | Functional | Cutoff (eV) | Cell | Å³/atom | k-points | Energy (eV) | Pressure (GPa) | Largest force (eV/Å) |
| --- | --- | --- | --- | --- | --- | --- | --- | --- |
| VASP | r2scan+rvv10 (spin) | 500 | B8F24 | 14.537 | 7 | −221.83633 |  | 0.0728 |
| VASP | r2scan+rvv10 | 600 | B8F24 | 12.457 | 6 | −222.03470 | −0.070 | 0.0394 |
| VASP | r2scan+rvv10 | 600 | B8F24 | 12.511 | 6 | −222.03793 | −0.019 | 0.0067 |
| VASP | r2scan+rvv10 | 600 | B8F24 | 12.511 | 24 | −222.03755 | −0.079 | 0.0065 |
| VASP | r2scan+rvv10 (spin) | 500 | Sb2F6 | 16.070 | 14 | −87.51770 |  | 0.1624 |
| VASP | r2scan+rvv10 | 600 | Sb2F6 | 15.511 | 12 | −87.50099 | 0.106 | 0.0139 |
| VASP | r2scan+rvv10 | 600 | Sb2F6 | 15.511 | 40 | −87.50166 | 0.017 | 0.0180 |
| VASP | r2scan+rvv10 (spin) | 500 | Na2B2F8 | 11.601 | 12 | −81.97825 |  | 0.0937 |
| VASP | r2scan+rvv10 | 600 | Na2B2F8 | 11.127 | 12 | −81.98773 | 0.112 | 0.0082 |
| VASP | r2scan+rvv10 | 600 | Na2B2F8 | 11.127 | 36 | −81.98733 | 0.221 | 0.0091 |
| VASP | r2scan+rvv10 (spin) | 500 | Li8B7 | 10.120 | 10 | −87.21470 |  | 0.0824 |
| VASP | r2scan+rvv10 | 600 | Li8B7 | 10.092 | 14 | −87.23189 | 0.002 | 0.0067 |
| VASP | r2scan+rvv10 | 600 | Li8B7 | 10.092 | 42 | −87.24188 | −0.116 | 0.0066 |
| VASP | r2scan+rvv10 (spin) | 500 | Li1F1 | 8.176 | 20 | −13.27824 |  | 0.0000 |
| VASP | r2scan+rvv10 | 600 | Li1F1 | 7.865 | 16 | −13.28396 | 0.098 | 0.0000 |
| VASP | r2scan+rvv10 | 600 | Li1F1 | 7.865 | 56 | −13.28395 | −0.220 | 0.0000 |
| VASP | r2scan+rvv10 (spin) | 500 | Li6Sb2 | 19.622 | 8 | −80.78822 |  | 0.0083 |
| VASP | r2scan+rvv10 | 600 | Li6Sb2 | 19.623 | 8 | −80.82006 | 0.002 | 0.0024 |
| VASP | r2scan+rvv10 | 600 | Li6Sb2 | 19.623 | 24 | −80.86803 | −0.196 | 0.0036 |
| VASP | r2scan+rvv10 (spin) | 500 | Na4 | 37.219 | 10 | −13.22443 |  | 0.0000 |
| VASP | r2scan+rvv10 | 600 | Na4 | 37.002 | 14 | −13.13524 | −0.003 | 0.0000 |
| VASP | r2scan+rvv10 | 600 | Na4 | 37.002 | 72 | −13.11468 | 0.024 | 0.0000 |
